# A pull to the peak of the stress for F1-1: Ti2Sn3S7O28

Its self-consistent runs, the preliminary ones and those for corrections included. Energies and band edges depend on the cutoff and k-points, and different programs and functionals share no zero. A gap that is reported also takes in k-points off these meshes
| Program | Functional | Cutoff (eV) | Cell | Å³/atom | k-points | Energy (eV) | Band edges on its mesh (eV) | Pressure (GPa) | Largest force (eV/Å) |
| --- | --- | --- | --- | --- | --- | --- | --- | --- | --- |
| Our DFT code | r2scan+rvv10 | 500 | Ti2Sn3S7O28 | 13.740 | 11 | −45360.82669 | 3.9528 6.1994 | 0.001 | 0.0029 |
| Our DFT code | r2scan+rvv10 | 500 | Ti2Sn3S7O28 | 13.740 | 43 | −45360.82679 | 3.9547 6.1995 | 0.001 | 0.0030 |
| Our DFT code | r2scan+rvv10 | 500 | Ti2Sn3S7O28 | 13.800 | 16 | −45360.82153 | 3.8868 6.1672 | −0.029 | 0.0012 |
| Our DFT code | r2scan+rvv10 | 500 | Ti2Sn3S7O28 | 13.939 | 16 | −45360.81399 | 3.7342 6.0358 | −0.366 | 0.0027 |
| Our DFT code | r2scan+rvv10 | 500 | Ti2Sn3S7O28 | 13.939 | 16 | −45360.81023 | 3.7321 6.0588 | −0.404 | 0.0018 |
| Our DFT code | r2scan+rvv10 | 500 | Ti2Sn3S7O28 | 13.800 | 16 | −45360.81383 | 3.9007 6.1660 | −0.027 | 0.0011 |
| Our DFT code | r2scan+rvv10 | 500 | Ti2Sn3S7O28 | 13.800 | 16 | −45360.81557 | 3.8933 6.1692 | −0.046 | 0.0014 |
| Our DFT code | r2scan+rvv10 | 500 | Ti2Sn3S7O28 | 13.800 | 16 | −45360.81552 | 3.8500 6.1747 | −0.038 | 0.0015 |
| Our DFT code | r2scan+rvv10 | 500 | Ti2Sn3S7O28 | 13.827 | 16 | −45360.82216 | 3.8627 6.1414 | −0.088 | 0.0023 |
| Our DFT code | r2scan+rvv10 | 500 | Ti2Sn3S7O28 | 14.078 | 16 | −45360.76742 | 3.6053 5.9838 | −0.203 | 0.0016 |
| Our DFT code | r2scan+rvv10 | 500 | Ti2Sn3S7O28 | 14.099 | 16 | −45360.77060 | 3.6062 5.9619 | −0.231 | 0.0018 |
| Our DFT code | r2scan+rvv10 | 500 | Ti2Sn3S7O28 | 14.100 | 16 | −45360.77155 | 3.6224 5.9553 | −0.213 | 0.0012 |
| Our DFT code | r2scan+rvv10 | 500 | Ti2Sn3S7O28 | 14.099 | 16 | −45360.77159 | 3.6258 5.9551 | −0.207 | 0.0016 |
| Our DFT code | r2scan+rvv10 | 500 | Ti2Sn3S7O28 | 13.912 | 16 | −45360.80948 | 3.7769 6.0855 | −0.150 | 0.0014 |
| Our DFT code | r2scan+rvv10 | 500 | Ti2Sn3S7O28 | 13.915 | 16 | −45360.80963 | 3.7786 6.0821 | −0.154 | 0.0016 |
| Our DFT code | r2scan+rvv10 | 500 | Ti2Sn3S7O28 | 13.915 | 16 | −45360.80962 | 3.7800 6.0817 | −0.151 | 0.0007 |
| Our DFT code | r2scan+rvv10 | 500 | Ti2Sn3S7O28 | 14.002 | 16 | −45360.79174 | 3.6968 6.0253 | −0.187 | 0.0022 |
| Our DFT code | r2scan+rvv10 | 500 | Ti2Sn3S7O28 | 14.007 | 16 | −45360.79191 | 3.6979 6.0192 | −0.194 | 0.0022 |
| Our DFT code | r2scan+rvv10 | 500 | Ti2Sn3S7O28 | 14.098 | 16 | −45360.77121 | 3.6154 5.9597 | −0.215 | 0.0017 |
| Our DFT code | r2scan+rvv10 | 500 | Ti2Sn3S7O28 | 14.100 | 16 | −45360.77153 | 3.6223 5.9554 | −0.213 | 0.0027 |
| Our DFT code | r2scan+rvv10 | 500 | Ti2Sn3S7O28 | 14.099 | 16 | −45360.77158 | 3.6260 5.9553 | −0.206 | 0.0014 |
| Our DFT code | r2scan+rvv10 | 500 | Ti2Sn3S7O28 | 14.190 | 16 | −45360.75061 | 3.5532 5.8944 | −0.212 | 0.0022 |
| Our DFT code | r2scan+rvv10 | 500 | Ti2Sn3S7O28 | 14.188 | 16 | −45360.75089 | 3.5643 5.8915 | −0.201 | 0.0016 |
| Our DFT code | r2scan+rvv10 | 500 | Ti2Sn3S7O28 | 14.188 | 16 | −45360.75089 | 3.5624 5.8923 | −0.203 | 0.0015 |
| Our DFT code | r2scan+rvv10 | 500 | Ti2Sn3S7O28 | 14.275 | 16 | −45360.73066 | 3.4970 5.8316 | −0.211 | 0.0021 |
| Our DFT code | r2scan+rvv10 | 500 | Ti2Sn3S7O28 | 14.271 | 16 | −45360.73078 | 3.5024 5.8341 | −0.203 | 0.0008 |
| Our DFT code | r2scan+rvv10 | 500 | Ti2Sn3S7O28 | 14.053 | 16 | −45360.78195 | 3.6627 5.9869 | −0.202 | 0.0021 |
